# Searches of neighbouring compositions: ErAs3O9

DFT here is VASP in r²SCAN+rVV10. “The potential” is a learned interatomic potential.

ErAs5O14, as DFT relaxed it:
P-1; a 4.891, b 7.590, c 8.156, α 89.8, β 89.4, γ 74.9
Er 1h 0.500 0.500 0.500
As 1a 0.000 0.000 0.000
As 2i 0.106 0.253 0.709
As 2i 0.554 0.880 0.767
O 2i 0.864 0.937 0.807
O 2i 0.838 0.267 0.586
O 2i 0.358 0.051 0.645
O 2i 0.748 0.576 0.295
O 2i 0.364 0.310 0.337
O 2i 0.954 0.790 0.087
O 2i 0.636 0.133 0.058
Er has 6 O at 2.20–2.22 Å; As has 4 or 6 O at 1.63–1.86 Å.

The relaxation of ErAs5O14 on the coarser k-mesh, printed by the script:
step   energy/eV  volume/Å³  force/(eV/Å)  pressure/GPa  cycles
   1  -218.39296    292.443        0.4246         1.913       8
   2  -218.37481    286.628        0.4444         3.021      13
   3  -218.45495    292.493        0.0521         0.209      10
   4  -218.45508    292.391        0.0397        -0.057      11
   5  -218.45706    292.681         0.028        -0.102      12
   6  -218.45774    292.277        0.0137        -0.069      11

VASP's OSZICAR for ErAs5O14, on the final 5×3×3 k-mesh:
       N       E                     dE             d eps       ncg     rms          rms(c)
DAV:   1    -0.218458083161E+03   -0.21846E+03   -0.36108E+00  7379   0.175E+01    0.266E+00
DAV:   2    -0.218457384818E+03    0.69834E-03   -0.37329E-01  6917   0.423E+00    0.150E+00
DAV:   3    -0.218458329280E+03   -0.94446E-03   -0.68844E-02  9107   0.199E+00    0.474E-01
DAV:   4    -0.218457997443E+03    0.33184E-03   -0.57518E-03  7658   0.839E-01    0.926E-02
DAV:   5    -0.218458005960E+03   -0.85168E-05   -0.11796E-03  7412   0.323E-01    0.313E-02
DAV:   6    -0.218458028871E+03   -0.22911E-04   -0.19081E-04  8178   0.870E-02    0.181E-02
DAV:   7    -0.218458030636E+03   -0.17646E-05   -0.11456E-05  4781   0.430E-02
   1 F= -.21845803E+03 E0= -.21845803E+03  d E =-.233172E-20

Er4As2O11, as DFT relaxed it:
P1; a 5.233, b 6.495, c 7.269, α 68.8, β 89.7, γ 67.7
Er 0.077 0.287 0.455
Er 0.721 0.007 0.298
Er 0.755 0.990 0.785
Er 0.413 0.645 0.667
As 0.056 0.315 0.952
As 0.409 0.644 0.159
O 0.004 0.948 0.545
O 0.743 0.359 0.620
O 0.681 0.372 0.240
O 0.919 0.104 0.016
O 0.241 0.265 0.166
O 0.280 0.298 0.778
O 0.573 0.830 0.135
O 0.236 0.716 0.934
O 0.485 0.985 0.552
O 0.192 0.641 0.338
O 0.798 0.594 0.860
Er has 6 or 7 O at 2.12–2.52 Å; As has 4 O at 1.68–1.72 Å.

The relaxation of Er4As2O11 on the coarser k-mesh, printed by the script:
step   energy/eV  volume/Å³  force/(eV/Å)  pressure/GPa  cycles
   1  -278.25259    212.657        0.3846        -0.937      10
   2  -278.28134     210.63        0.0393         0.179      11
   3  -278.28156    210.683        0.0108         0.047      11

VASP's OSZICAR for Er4As2O11, on the final 5×4×4 k-mesh:
       N       E                     dE             d eps       ncg     rms          rms(c)
DAV:   1    -0.278259942719E+03   -0.27826E+03   -0.42373E+00 13328   0.204E+01    0.347E+00
DAV:   2    -0.278281452221E+03   -0.21510E-01   -0.42083E-01 13216   0.536E+00    0.218E+00
DAV:   3    -0.278282906800E+03   -0.14546E-02   -0.88416E-02 14072   0.293E+00    0.478E-01
DAV:   4    -0.278281611033E+03    0.12958E-02   -0.15275E-02 12520   0.147E+00    0.228E-01
DAV:   5    -0.278281741667E+03   -0.13063E-03   -0.66951E-03 14376   0.652E-01    0.705E-02
DAV:   6    -0.278281676690E+03    0.64976E-04   -0.77078E-04 13192   0.286E-01    0.290E-02
DAV:   7    -0.278281688469E+03   -0.11779E-04   -0.19664E-04 11736   0.110E-01    0.154E-02
DAV:   8    -0.278281687709E+03    0.76039E-06   -0.28709E-05  9568   0.542E-02
   1 F= -.27828169E+03 E0= -.27828169E+03  d E =-.580475E-27

Er2As4O13, as DFT relaxed it:
P-1; a 8.521, b 8.962, c 9.298, α 106.9, β 103.5, γ 116.1
Er 2i 0.421 0.949 0.671
Er 2i 0.105 0.074 0.845
As 2i 0.016 0.389 0.709
As 2i 0.827 0.204 0.052
As 2i 0.682 0.800 0.455
As 2i 0.486 0.616 0.775
O 2i 0.560 0.900 0.495
O 2i 0.549 0.791 0.728
O 2i 0.014 0.256 0.798
O 2i 0.269 0.133 0.689
O 2i 0.858 0.291 0.518
O 2i 0.669 0.192 0.900
O 2i 0.989 0.560 0.823
O 2i 0.760 0.478 0.286
O 2i 0.864 0.842 0.607
O 2i 0.494 0.441 0.641
O 2i 0.046 0.890 0.986
O 2i 0.739 0.100 0.165
O 2i 0.389 0.328 0.034
Er has 7 O at 2.18–2.49 Å; As has 4 O at 1.63–1.77 Å.

The relaxation of Er2As4O13 on the coarser k-mesh, printed by the script:
step   energy/eV  volume/Å³  force/(eV/Å)  pressure/GPa  cycles
   1  -478.09523    567.264        0.4519         0.503       8
   2  -478.11998    555.987        0.4687         1.182      13
   3  -478.20126    553.756        0.0791         0.356      11
   4  -478.17776    556.614        0.1685        -0.337      11
   5  -478.21121    555.889        0.0454        -0.137      11
   6  -478.21293    554.328        0.0649        -0.173      13
   7  -478.21807    553.732        0.0211        -0.008      12

VASP's OSZICAR for Er2As4O13, on the final 4×3×3 k-mesh:
       N       E                     dE             d eps       ncg     rms          rms(c)
DAV:   1    -0.478177903289E+03   -0.47818E+03   -0.78558E+00 13971   0.191E+01    0.376E+00
DAV:   2    -0.478223848789E+03   -0.45945E-01   -0.89729E-01 14142   0.507E+00    0.219E+00
DAV:   3    -0.478221321704E+03    0.25271E-02   -0.15265E-01 14772   0.270E+00    0.613E-01
DAV:   4    -0.478219500647E+03    0.18211E-02   -0.22255E-02 12441   0.128E+00    0.322E-01
DAV:   5    -0.478219306934E+03    0.19371E-03   -0.89970E-03 14115   0.581E-01    0.748E-02
DAV:   6    -0.478219322063E+03   -0.15129E-04   -0.14566E-03 13233   0.285E-01    0.323E-02
DAV:   7    -0.478219339800E+03   -0.17738E-04   -0.28717E-04 13161   0.109E-01    0.188E-02
DAV:   8    -0.478219337481E+03    0.23192E-05   -0.58239E-05  9264   0.610E-02
   1 F= -.47821934E+03 E0= -.47821934E+03  d E =-.148347E-25

As2O5, as DFT relaxed it:
P212121; a 4.629, b 8.478, c 8.659, α 90.0, β 90.0, γ 90.0
As 4a 0.884 0.033 0.716
As 4a 0.878 0.652 0.098
O 4a 0.053 0.504 0.976
O 4a 0.207 0.725 0.752
O 4a 0.899 0.316 0.456
O 4a 0.134 0.607 0.257
O 4a 0.673 0.478 0.167
As has 4 or 6 O at 1.68–1.85 Å.

The relaxation of As2O5 on the coarser k-mesh, printed by the script:
step   energy/eV  volume/Å³  force/(eV/Å)  pressure/GPa  cycles
   1  -264.61641    344.023         0.074        -1.023       8
   2  -264.63668    339.841        0.0321        -0.041      11

VASP's OSZICAR for As2O5, on the final 5×3×3 k-mesh:
       N       E                     dE             d eps       ncg     rms          rms(c)
DAV:   1    -0.264621966836E+03   -0.26462E+03   -0.52198E+00  4560   0.159E+01    0.226E+00
DAV:   2    -0.264643132296E+03   -0.21165E-01   -0.49062E-01  4830   0.327E+00    0.118E+00
DAV:   3    -0.264640708744E+03    0.24236E-02   -0.40404E-02  6300   0.120E+00    0.365E-01
DAV:   4    -0.264640506059E+03    0.20269E-03   -0.45994E-03  5550   0.563E-01    0.117E-01
DAV:   5    -0.264640557587E+03   -0.51528E-04   -0.94110E-04  5280   0.171E-01    0.260E-02
DAV:   6    -0.264640576836E+03   -0.19249E-04   -0.45469E-05  4545   0.369E-02    0.113E-02
DAV:   7    -0.264640576012E+03    0.82385E-06   -0.63706E-06  2985   0.185E-02
   1 F= -.26464058E+03 E0= -.26464058E+03  d E =-.101233E-42

Er3As5O17, as DFT relaxed it:
C2; a 10.222, b 9.879, c 6.483, α 90.0, β 90.8, γ 90.0
Er 2b 0.000 0.273 0.500
Er 4c 0.747 0.519 0.772
As 4c 0.260 0.519 0.710
As 4c 0.030 0.786 0.235
As 2a 0.000 0.271 0.000
O 4c 0.083 0.178 0.825
O 4c 0.638 0.410 0.143
O 4c 0.799 0.597 0.089
O 4c 0.099 0.863 0.674
O 4c 0.350 0.607 0.544
O 4c 0.907 0.362 0.831
O 4c 0.164 0.425 0.555
O 4c 0.109 0.665 0.355
O 2a 0.000 0.714 0.000
Er has 7 or 8 O at 2.23–2.52 Å; As has 4 O at 1.64–1.77 Å.

The relaxation of Er3As5O17 on the coarser k-mesh, printed by the script:
step   energy/eV  volume/Å³  force/(eV/Å)  pressure/GPa  cycles
   1   -325.6353     331.41        0.4132         0.197       8
   2  -325.68199    327.096        0.1548        -0.003      10
   3  -325.66106    326.426         0.171         0.088      11
   4  -325.68479    327.474        0.1059         0.095      12
   5  -325.68931    327.541         0.079         0.006      10
   6  -325.69158    327.305        0.0108         0.034      10

VASP's OSZICAR for Er3As5O17, on the final 4×3×3 k-mesh:
       N       E                     dE             d eps       ncg     rms          rms(c)
DAV:   1    -0.325711162415E+03   -0.32571E+03   -0.48839E+00  6510   0.188E+01    0.321E+00
DAV:   2    -0.325720446394E+03   -0.92840E-02   -0.43948E-01  4680   0.380E+00    0.196E+00
DAV:   3    -0.325722090841E+03   -0.16444E-02   -0.99619E-02  7230   0.223E+00    0.378E-01
DAV:   4    -0.325721560606E+03    0.53023E-03   -0.49182E-03  5520   0.580E-01    0.154E-01
DAV:   5    -0.325721630264E+03   -0.69658E-04   -0.13474E-03  6660   0.232E-01    0.434E-02
DAV:   6    -0.325721633461E+03   -0.31974E-05   -0.10795E-04  5745   0.698E-02    0.160E-02
DAV:   7    -0.325721630708E+03    0.27529E-05   -0.13304E-05  3585   0.314E-02
   1 F= -.32572163E+03 E0= -.32572163E+03  d E =-.909588E-41

The lowest states of the two searches for ErAs5O14, in the potential:
group  atoms  Å³/atom  meV/atom
P-1       20    14.62       0.0
P-1       20    14.62       0.0
P-1       20    13.84       2.5
P1        40    14.55      12.0
P-1       20    12.97      12.0
P-1       20    12.97      12.0
P1        40    14.49      13.2
P1        40    14.44      13.9
P-1       20    14.39      15.0
P-1       20    14.40      15.0
P1        20    14.50      18.0
P1        20    14.50      18.0

The lowest of them:
P-1; a 4.866, b 7.612, c 8.173, α 89.8, β 89.4, γ 75.1
Er 1h 0.500 0.500 0.500
As 1a 0.000 0.000 0.000
As 2i 0.106 0.250 0.710
As 2i 0.553 0.881 0.768
O 2i 0.860 0.939 0.810
O 2i 0.837 0.265 0.589
O 2i 0.358 0.051 0.648
O 2i 0.749 0.579 0.295
O 2i 0.367 0.307 0.336
O 2i 0.953 0.793 0.088
O 2i 0.640 0.131 0.060
Er has 6 O at 2.22–2.23 Å; As has 4 or 6 O at 1.62–1.84 Å.

The lowest states of the two searches for Er2As4O13, in the potential:
group  atoms  Å³/atom  meV/atom
P-1       38    14.93       0.0
P-1       38    12.95      17.3
P-1       38    12.95      17.3
P-1       38    12.81      17.4
P-1       38    12.81      17.4
P-1       38    12.90      18.4
P-1       38    12.90      18.4
P1        38    13.03      18.4
P1        38    14.20      23.3
P-1       38    14.46      27.2
P1        38    13.01      27.8
P1        19    13.71      33.3

The lowest of them:
P-1; a 8.622, b 9.044, c 9.343, α 107.6, β 103.5, γ 115.7
Er 2i 0.417 0.943 0.668
Er 2i 0.108 0.079 0.848
As 2i 0.023 0.395 0.718
As 2i 0.823 0.198 0.052
As 2i 0.684 0.806 0.455
As 2i 0.477 0.610 0.769
O 2i 0.563 0.903 0.496
O 2i 0.535 0.776 0.715
O 2i 0.028 0.273 0.814
O 2i 0.270 0.133 0.690
O 2i 0.862 0.289 0.529
O 2i 0.663 0.181 0.900
O 2i 0.999 0.569 0.828
O 2i 0.761 0.480 0.285
O 2i 0.867 0.854 0.608
O 2i 0.481 0.432 0.637
O 2i 0.055 0.897 0.991
O 2i 0.744 0.103 0.169
O 2i 0.394 0.327 0.041
Er has 7 O at 2.19–2.53 Å; As has 4 O at 1.63–1.75 Å.

The lowest states of the two searches for ErAsO4, in the potential:
group    atoms  Å³/atom  meV/atom
I41/a       12    11.34       0.0
I41/a       12    11.34       0.0
I41/amd     12    12.80       5.7
I41/amd     12    12.80       5.7
Cmce        24    12.76      26.6
Cmce        24    12.76      26.6
Pbcn        24    11.82      40.3
Pbcn        24    11.82      40.3
C2/c        24    11.30      40.3
P4/nbm      12    11.28      42.7
P4/nbm      12    11.28      42.7
P21/c       24    11.87      50.7

The lowest of them:
I41/a (origin choice 1); a 4.952, b 4.952, c 11.095, α 90.0, β 90.0, γ 90.0
Er 4a 0.500 0.500 0.500
As 4b 0.500 0.000 0.250
O 16f 0.852 0.251 0.421
Er has 8 O at 2.31–2.37 Å; As has 4 O at 1.69 Å.

The lowest states of the two searches for Er3As5O17, in the potential:
group  atoms  Å³/atom  meV/atom
C2        25    13.26       0.0
P1        50    13.21       1.7
P1        50    13.27       2.2
P1        50    13.14       3.2
P1        50    13.14       5.9
P1        50    13.31       6.6
P1        50    12.84      26.7
P1        25    13.00      36.8
P1        50    12.60      44.8
P1        50    12.89      48.8
P1        50    11.37      53.6
P1        50    11.39      55.4

The lowest of them:
C2; a 10.213, b 9.972, c 6.509, α 90.0, β 90.8, γ 90.0
Er 2b 0.000 0.271 0.500
Er 4c 0.750 0.519 0.775
As 4c 0.258 0.517 0.706
As 4c 0.031 0.789 0.234
As 2a 0.000 0.268 0.000
O 4c 0.085 0.177 0.828
O 4c 0.640 0.411 0.150
O 4c 0.805 0.592 0.094
O 4c 0.099 0.865 0.676
O 4c 0.347 0.607 0.543
O 4c 0.909 0.359 0.831
O 4c 0.164 0.425 0.550
O 4c 0.108 0.668 0.352
O 2a 0.000 0.721 0.000
Er has 7 or 8 O at 2.24–2.52 Å; As has 4 O at 1.63–1.75 Å.

The lowest of them:
Amm2; a 7.155, b 10.183, c 7.166, α 90.0, β 90.0, γ 90.0
Er 4e 0.500 0.270 0.292
Er 4d 0.000 0.721 0.708
Er 4c 0.752 0.000 0.528
As 4c 0.748 0.000 0.997
O 8f 0.714 0.874 0.169
O 8f 0.784 0.123 0.814
O 4e 0.500 0.132 0.522
O 4d 0.000 0.866 0.482
O 2a 0.000 0.000 0.071
O 2b 0.500 0.000 0.916
Er has 6 or 7 O at 2.16–2.51 Å; As has 6 O at 1.80–1.88 Å.

The lowest states of the two searches for Er4As2O11, in the potential:
group  atoms  Å³/atom  meV/atom
P1        17    12.51       0.0
P1        17    12.51       0.0
P-1       34    12.48       2.0
P1        34    12.65      22.1
P1        34    13.11      23.4
P-1       34    13.23      26.9
P-1       34    13.57      27.1
P1        34    13.16      27.1
P1        17    12.55      34.4
P1        17    12.55      34.4
P1        34    12.47      35.6
P1        17    12.94      40.8

The lowest of them:
P1; a 5.242, b 6.525, c 7.294, α 68.7, β 89.6, γ 67.8
Er 0.076 0.288 0.455
Er 0.720 0.008 0.297
Er 0.755 0.987 0.788
Er 0.412 0.644 0.667
As 0.057 0.315 0.952
As 0.410 0.645 0.159
O 0.004 0.948 0.545
O 0.742 0.357 0.621
O 0.679 0.375 0.239
O 0.919 0.106 0.015
O 0.240 0.264 0.165
O 0.279 0.297 0.780
O 0.572 0.830 0.134
O 0.238 0.717 0.935
O 0.485 0.985 0.552
O 0.194 0.642 0.335
O 0.801 0.592 0.860
Er has 6 or 7 O at 2.12–2.54 Å; As has 4 O at 1.68–1.71 Å.
